# Phonons of ThO2 in DFT: SrLi2ThO4

Calculated with VASP (r²SCAN+rVV10) and phonopy.

## The displacements

| Run | Atom | Displacement (Å) | Energy above the undisplaced cell (meV) | Restoring force over displacement (eV/Å²) | Electronic steps |
| --- | --- | --- | --- | --- | --- |
| 1 | O 1 | 0.0107 −0.0160 0.0053 | 2.69 | 9.528 | 10 |
| 2 | Th 41 | 0.0107 −0.0160 0.0053 | 4.55 | 18.906 | 10 |
| 3 | O 1 | −0.0107 0.0160 −0.0053 | 2.71 | 9.794 | 11 |
| 4 | Th 41 | −0.0107 0.0160 −0.0053 | 4.54 | 18.908 | 11 |

## The run that the report quotes

```
DAV:   4    -0.195141695039E+04   -0.86177E-03   -0.93339E-02   952   0.106E+00    0.207E+00
DAV:   5    -0.195141549091E+04    0.14595E-02   -0.41971E-02   912   0.686E-01    0.920E-01
DAV:   6    -0.195141468650E+04    0.80441E-03   -0.90222E-03  1016   0.270E-01    0.181E-01
DAV:   7    -0.195141477743E+04   -0.90928E-04   -0.10961E-03  1008   0.911E-02    0.668E-02
DAV:   8    -0.195141480438E+04   -0.26948E-04   -0.23185E-04  1016   0.557E-02    0.484E-02
DAV:   9    -0.195141483383E+04   -0.29455E-04   -0.59848E-05   896   0.183E-02    0.290E-02
DAV:  10    -0.195141483207E+04    0.17633E-05   -0.15796E-05   728   0.185E-02
   1 F= -.19514148E+04 E0= -.19514148E+04  d E =-.753798E-34
```

```
  FREE ENERGIE OF THE ION-ELECTRON SYSTEM (eV)
  ---------------------------------------------------
  free  energy   TOTEN  =     -1951.41483207 eV

  energy  without entropy=    -1951.41483207  energy(sigma->0) =    -1951.41483207
 POSITION                                       TOTAL-FORCE (eV/Angst)
 -----------------------------------------------------------------------------------
      1.39739     -9.78174     -4.19217         0.021591     -0.032878      0.010518
      6.98696      1.39739     -4.19217         0.012796     -0.025865      0.017590
      6.98696      4.19217     -1.39739        -0.003330      0.001931      0.004261
     -1.39739     -1.39739     -4.19217         0.015829     -0.025547      0.004820
      4.19217     -6.98696      1.39739         0.001942     -0.010857     -0.003843
      4.19217      1.39739     -6.98696        -0.016808      0.000478     -0.002362
      1.39739     -1.39739     -1.39739        -0.002140      0.006273     -0.000995
     -1.39739     -4.19217     -6.98696         0.001396      0.013660      0.003762
      1.39739     -4.19217     -4.19217        -0.007252      0.023687     -0.007258
      4.19217     -4.19217     -1.39739         0.004046      0.003114     -0.000267
     -1.39739      1.39739     -6.98696         0.025281     -0.028726      0.007897
      1.39739      1.39739     -4.19217        -0.004375     -0.005768      0.002587
      6.98696     -4.19217      1.39739        -0.002408     -0.000151     -0.016360
      4.19217      1.39739     -1.39739        -0.001019     -0.002888      0.011494
      1.39739     -1.39739     -6.98696        -0.012281     -0.003825      0.005212
      4.19217     -1.39739     -4.19217         0.002935     -0.002061     -0.000457
      6.98696     -1.39739     -1.39739         0.005083     -0.004132     -0.005790
      1.39739      4.19217     -6.98696         0.005454      0.008428      0.000734
      4.19217      4.19217     -4.19217        -0.008283      0.010837     -0.001250
      4.19217     -4.19217     -6.98696         0.005559      0.005682     -0.005598
      4.19217     -6.98696     -1.39739         0.023342     -0.032656      0.010896
      4.19217     -4.19217      1.39739        -0.000729      0.006475     -0.000903
     -1.39739     -4.19217     -4.19217        -0.005770      0.024004     -0.007245
      1.39739      1.39739     -1.39739         0.000490     -0.010776     -0.003916
      1.39739     -6.98696     -4.19217         0.009792     -0.020615      0.000340
      1.39739     -4.19217     -1.39739         0.000035      0.013777      0.003666
     -1.39739     -1.39739     -6.98696         0.016586     -0.028097      0.015764
      1.39739     -1.39739     -4.19217        -0.018418      0.000677     -0.002432
      4.19217     -1.39739     -1.39739        -0.001906      0.002024      0.004272
      1.39739     -4.19217     -6.98696        -0.009726      0.011088     -0.001090
      6.98696     -4.19217     -1.39739         0.004260      0.005918     -0.005559
      4.19217      4.19217     -1.39739         0.006539     -0.003942     -0.005847
      4.19217     -4.19217     -4.19217         0.006752      0.008553      0.000790
      1.39739      1.39739     -6.98696         0.001682     -0.001956     -0.000458
      4.19217      1.39739     -4.19217        -0.010862     -0.003540      0.005119
      6.98696      1.39739     -1.39739        -0.002276     -0.002760      0.011577
      4.19217     -1.39739     -6.98696        -0.003023     -0.005483      0.002588
      4.19217      6.98696     -4.19217        -0.000988      0.000015     -0.016500
      1.39739      4.19217     -9.78174         0.002775      0.003145     -0.000217
      6.98696     -1.39739     -4.19217         0.023439     -0.029336      0.008699
      2.80547     -8.40038     -2.78944        -0.201655      0.303428     -0.101217
      2.79478     -5.58957     -0.00000        -0.021348     -0.017474     -0.028957
      2.79478      2.79478     -8.38435         0.001378     -0.017081      0.001508
      0.00000      0.00000     -2.79478         0.034275      0.038401      0.037874
      0.00000     -8.38435     -5.58957         0.033937      0.037663      0.037170
      0.00000     -5.58957     -2.79478         0.065199     -0.065261     -0.006928
      2.79478      0.00000      0.00000        -0.021624     -0.017052     -0.029109
     -0.00000     -2.79478     -5.58957         0.066601     -0.066407     -0.007438
      2.79478     -2.79478     -2.79478         0.001760     -0.016999      0.001506
      5.58957     -2.79478      0.00000         0.002023     -0.011911      0.003944
      0.00000      2.79478     -5.58957        -0.022227     -0.008498     -0.010093
      2.79478      2.79478     -2.79478         0.001439      0.004430      0.002720
      2.79478     -5.58957     -5.58957        -0.021179     -0.049047      0.050703
      0.00000      0.00000     -8.38435         0.009573      0.035378     -0.020017
      2.79478     -0.00000     -5.58957         0.016007      0.012080     -0.003971
      5.58957      0.00000     -2.79478         0.009832      0.035179     -0.020282
      8.38435      0.00000      0.00000         0.001629      0.004665      0.002666
      2.79478      5.58957     -5.58957        -0.021977     -0.049656      0.051752
      5.58957      5.58957     -2.79478         0.002153     -0.011769      0.003993
      5.58957     -2.79478     -5.58957        -0.021808     -0.007976     -0.010063
 -----------------------------------------------------------------------------------
    total drift:                                0.000198     -0.000170     -0.000197
```

## Frequencies at the wave vectors that the supercell holds, in THz

(0.300, −0.150, −0.050): 2.82 3.20 5.01 8.70 10.53 11.34 12.19 13.51 16.81

(0.400, 0.300, 0.100): 2.88 3.04 5.28 8.03 9.08 9.78 13.17 13.71 17.56

(−0.400, 0.200, 0.400): 3.35 4.32 5.43 7.55 7.97 10.64 12.02 14.05 17.38

(0.000, −0.500, 0.500): 3.46 3.46 6.05 6.63 8.11 8.11 13.35 13.35 17.91

(−0.500, −0.250, 0.250): 3.52 5.08 5.08 6.67 7.39 11.36 11.36 14.16 17.44

Further known sources of error: the phonons' missing dipole–dipole term.
